# Phonons of Cr2O3 in DFT: NaCr3Cl8O

Calculated with VASP (r²SCAN+rVV10) and phonopy.

## The displacements

| Run | Atom | Displacement (Å) | Energy above the undisplaced cell (meV) | Restoring force over displacement (eV/Å²) | Electronic steps |
| --- | --- | --- | --- | --- | --- |
| 1 | O 1 | −0.0200 0.0000 0.0000 | 4.67 | 15.624 | 21 |
| 2 | O 1 | 0.0093 0.0054 0.0168 | 3.99 | 12.652 | 21 |
| 3 | Cr 49 | 0.0093 0.0054 0.0168 | 5.95 | 22.861 | 21 |
| 4 | O 1 | 0.0200 0.0000 0.0000 | 4.65 | 16.152 | 21 |
| 5 | O 1 | −0.0093 −0.0054 −0.0168 | 4.16 | 13.256 | 22 |
| 6 | Cr 49 | −0.0093 −0.0054 −0.0168 | 6.26 | 23.288 | 21 |

## The run that the report quotes

```
DAV:  15    -0.100166063894E+04   -0.39977E-02   -0.13703E-02 26904   0.799E-01    0.255E-01
DAV:  16    -0.100166103100E+04   -0.39206E-03   -0.27128E-03 30200   0.253E-01    0.979E-02
DAV:  17    -0.100166112321E+04   -0.92213E-04   -0.49460E-04 27544   0.118E-01    0.625E-02
DAV:  18    -0.100166117961E+04   -0.56394E-04   -0.14578E-04 25968   0.470E-02    0.286E-02
DAV:  19    -0.100166121371E+04   -0.34105E-04   -0.38909E-05 19872   0.258E-02    0.193E-02
DAV:  20    -0.100166120944E+04    0.42731E-05   -0.84496E-06 14632   0.263E-02    0.705E-03
DAV:  21    -0.100166120866E+04    0.77882E-06   -0.29890E-06 13816   0.131E-02
   1 F= -.10016612E+04 E0= -.10016612E+04  d E =-.680396E-11  mag=    95.9998
```

```
  FREE ENERGIE OF THE ION-ELECTRON SYSTEM (eV)
  ---------------------------------------------------
  free  energy   TOTEN  =     -1001.66120866 eV

  energy  without entropy=    -1001.66120866  energy(sigma->0) =    -1001.66120866
 POSITION                                       TOTAL-FORCE (eV/Angst)
 -----------------------------------------------------------------------------------
      0.75261     -1.57680      7.86449         0.004083      0.007652      0.005878
      3.24706     -5.89732      7.86449         0.003941      0.003866      0.001354
      8.23597     -5.89732      7.86449        -0.001044     -0.002183      0.006409
      5.74152     -1.57680      7.86449        -0.000303      0.004468      0.004251
     -1.74185     -3.01697      3.37049        -0.017578     -0.002695     -0.038508
      0.75261     -7.33749      3.37049         0.002664     -0.000615     -0.003260
      5.74152     -7.33749      3.37049         0.005687      0.009705     -0.000582
      3.24706     -3.01697      3.37049         0.007619      0.002786     -0.001858
     -1.74185      0.13662      7.86449         0.003286     -0.001353      0.002602
      0.75261     -4.18390      7.86449         0.006294     -0.002221      0.006744
      5.74152     -4.18390      7.86449        -0.001310     -0.004130      0.004033
      3.24706      0.13662      7.86449         0.001195     -0.002729      0.001271
     -4.23630     -1.30355      3.37049        -0.001140     -0.007693     -0.005402
     -1.74185     -5.62408      3.37049        -0.009766     -0.027000     -0.048293
      3.24706     -5.62408      3.37049         0.006217     -0.001548     -0.000446
      0.75261     -1.30355      3.37049         0.000970     -0.003507     -0.001294
     -1.50521     -2.88035      7.86449        -0.001627      0.002348      0.008608
     -3.99967      1.44017      7.86449        -0.000372     -0.006007      0.004555
      0.98924      1.44017      7.86449        -0.005794     -0.001053      0.000250
      3.48370     -2.88035      7.86449        -0.007446     -0.002114      0.003857
     -3.99967     -4.32052      3.37049        -0.050259     -0.021867     -0.055676
     -6.49412     -0.00000      3.37049        -0.005855      0.002303     -0.002150
     -1.50521     -0.00000      3.37049        -0.001703      0.001892     -0.003013
      0.98924     -4.32052      3.37049        -0.002403      0.000342     -0.005537
     -3.24706     -2.74373      5.61749        -0.010515     -0.043635     -0.048147
     -5.74152      1.57679      5.61749        -0.003084     -0.009587     -0.003578
     -0.75261      1.57679      5.61749         0.000095      0.000345     -0.005081
      1.74185     -2.74373      5.61749         0.002642     -0.001586     -0.002448
     -5.74152     -4.18390      1.12350         0.000532     -0.001869      0.005018
     -8.23597      0.13662      1.12350        -0.001049     -0.001647      0.002655
     -3.24706      0.13662      1.12350        -0.003590     -0.004672      0.001422
     -0.75261     -4.18390      1.12350        -0.010845     -0.005400      0.008060
     -0.98924     -1.44017      5.61749         0.005951      0.008552     -0.002217
      1.50521     -5.76070      5.61749         0.009880     -0.003134     -0.002799
      6.49412     -5.76070      5.61749        -0.017141     -0.012131     -0.032748
      3.99967     -1.44017      5.61749         0.002066      0.001792     -0.000944
     -3.48370     -2.88035      1.12350         0.005313     -0.006674      0.009573
     -0.98924     -7.20087      1.12350         0.003007      0.001523      0.004303
      3.99967     -7.20087      1.12350         0.005593      0.000429      0.002565
      1.50521     -2.88035      1.12350         0.002775      0.000549      0.002609
     -0.75261     -4.45714      5.61749        -0.072891     -0.010520     -0.055043
     -3.24706     -0.13662      5.61749        -0.001724      0.007562     -0.001298
      1.74185     -0.13662      5.61749        -0.001994      0.003005     -0.001267
      4.23630     -4.45714      5.61749        -0.000124      0.000209     -0.005281
     -3.24706     -5.89732      1.12350         0.000833      0.008142      0.009666
     -5.74152     -1.57680      1.12350         0.001280     -0.002051      0.005535
     -0.75261     -1.57680      1.12350        -0.001763      0.003008      0.001436
      1.74185     -5.89732      1.12350        -0.002273      0.004767      0.002025
     -2.50380     -4.32592      4.69947         0.227430      0.132852      0.389577
     -4.98891     -0.00000      4.71631         0.003661      0.001852      0.010806
      0.00000     -0.00000      4.71631        -0.001199     -0.004935      0.010480
      2.49445     -4.32052      4.71631        -0.004363      0.001269      0.010504
     -4.98891     -5.76070      0.22231        -0.003054     -0.001731     -0.004967
     -7.48337     -1.44017      0.22231        -0.000169     -0.000261      0.002366
     -2.49445     -1.44017      0.22231         0.006402      0.007408      0.000968
     -0.00000     -5.76070      0.22231         0.005253     -0.001367     -0.000833
      0.00000     -2.88035      6.51868        -0.027114     -0.026208     -0.027634
     -2.49446      1.44017      6.51868        -0.006725     -0.001881     -0.007755
      2.49445      1.44017      6.51868         0.005195      0.005874     -0.007116
      4.98891     -2.88035      6.51868         0.016742      0.005203     -0.013171
     -2.49445     -4.32052      2.02468         0.018177      0.011411     -0.122260
     -4.98891     -0.00000      2.02468         0.000706      0.000020     -0.004216
     -0.00000     -0.00000      2.02468        -0.005390     -0.002388     -0.006820
      2.49445     -4.32052      2.02468        -0.006346     -0.002982     -0.006190
     -0.00000     -0.00000      8.76567        -0.003898     -0.003701     -0.012315
      2.49446     -4.32052      8.76567        -0.003886     -0.001430     -0.011390
      7.48337     -4.32052      8.76567        -0.000308     -0.000071     -0.017374
      4.98891     -0.00000      8.76567        -0.000396      0.000940     -0.010919
     -2.49445     -1.44017      4.27168        -0.002710     -0.013031      0.020332
      0.00000     -5.76070      4.27168        -0.002754      0.022911      0.032245
      4.98891     -5.76070      4.27168        -0.049925     -0.041200      0.014720
      2.49445     -1.44017      4.27168        -0.003396     -0.001696     -0.000390
     -2.49445     -1.44017      6.96330         0.003837     -0.016610     -0.005297
     -0.00000     -5.76070      6.96330        -0.013128      0.024129     -0.015328
      4.98891     -5.76070      6.96330         0.002640      0.006938      0.007836
      2.49445     -1.44017      6.96330         0.001670     -0.000786      0.004370
     -4.98891     -2.88035      2.46931        -0.015701      0.032487     -0.010149
     -2.49446     -7.20087      2.46931        -0.001674     -0.018131     -0.008072
      2.49445     -7.20087      2.46931         0.001672     -0.000800      0.004524
      0.00000     -2.88035      2.46931         0.010422      0.000292      0.005660
 -----------------------------------------------------------------------------------
    total drift:                                0.003621      0.002455     -0.003814
```

## Frequencies at the wave vectors that the supercell holds, in THz

(0.000, 0.500, 0.000): 4.99 5.42 6.63 7.10 7.31 8.07 8.25 8.56 8.74 10.58 11.88 11.96 12.00 12.15 13.52 13.56 13.56 13.73 15.64 15.69 15.98 16.32 17.08 17.12 17.15 17.46 18.98 19.16 19.59 20.29

(0.500, 0.000, 0.000): 5.25 5.25 5.81 5.81 7.72 7.72 9.59 9.59 10.84 10.84 11.25 11.25 12.05 12.05 12.81 12.81 14.18 14.18 15.13 15.13 16.39 16.39 16.82 16.82 17.69 17.69 19.15 19.15 20.37 20.37

(0.000, 0.000, 0.500): 5.64 5.64 5.64 5.64 7.20 7.20 9.86 9.86 11.21 11.21 11.21 11.21 12.86 12.86 12.86 12.86 12.87 12.87 15.88 15.88 15.88 15.88 17.94 17.94 17.94 17.94 18.14 18.14 20.39 20.39
